# Phonons of ZnAgAsO4 in DFT: Zn3Ag2As2O9

Calculated with VASP (r²SCAN+rVV10) and phonopy.

## The displacements

| Run | Atom | Displacement (Å) | Energy above the undisplaced cell (meV) | Restoring force over displacement (eV/Å²) | Electronic steps |
| --- | --- | --- | --- | --- | --- |
| 1 | O 1 | 0.0010 −0.0200 0.0000 | 4.50 | 22.684 | 13 |
| 2 | O 1 | −0.0150 −0.0059 0.0119 | 0.99 | 5.094 | 12 |
| 3 | O 1 | −0.0157 0.0054 −0.0111 | 1.90 | 9.465 | 13 |
| 4 | O 13 | 0.0010 −0.0200 0.0000 | 1.71 | 9.011 | 13 |
| 5 | O 13 | −0.0150 −0.0059 0.0119 | 3.88 | 19.661 | 13 |
| 6 | O 13 | −0.0157 0.0054 −0.0111 | 4.16 | 20.299 | 13 |
| 7 | O 19 | 0.0010 −0.0200 0.0000 | 1.04 | 5.966 | 13 |
| 8 | O 19 | −0.0150 −0.0059 0.0119 | 5.62 | 29.665 | 14 |
| 9 | O 19 | −0.0157 0.0054 −0.0111 | 1.16 | 6.515 | 13 |
| 10 | O 25 | 0.0010 −0.0200 0.0000 | 4.04 | 19.638 | 14 |
| 11 | O 25 | −0.0150 −0.0059 0.0119 | 1.89 | 8.747 | 14 |
| 12 | O 25 | −0.0157 0.0054 −0.0111 | 4.45 | 22.470 | 13 |
| 13 | Zn 49 | 0.0010 −0.0200 0.0000 | 1.73 | 7.942 | 13 |
| 14 | Zn 49 | −0.0150 −0.0059 0.0119 | 1.95 | 9.321 | 13 |
| 15 | Zn 49 | −0.0157 0.0054 −0.0111 | 1.78 | 8.959 | 14 |
| 16 | As 61 | 0.0010 −0.0200 0.0000 | 8.42 | 42.247 | 13 |
| 17 | As 61 | −0.0150 −0.0059 0.0119 | 9.70 | 49.685 | 13 |
| 18 | As 61 | −0.0157 0.0054 −0.0111 | 8.83 | 45.001 | 14 |
| 19 | Ag 73 | 0.0010 −0.0200 0.0000 | 0.77 | 5.074 | 12 |
| 20 | Ag 73 | −0.0150 −0.0059 0.0119 | 0.84 | 3.552 | 13 |
| 21 | Ag 73 | −0.0157 0.0054 −0.0111 | 0.64 | 2.515 | 13 |
| 22 | O 1 | −0.0010 0.0200 −0.0000 | 4.72 | 23.716 | 13 |
| 23 | O 1 | 0.0150 0.0059 −0.0119 | 1.00 | 5.063 | 13 |
| 24 | O 1 | 0.0157 −0.0054 0.0111 | 1.79 | 9.260 | 13 |
| 25 | O 13 | −0.0010 0.0200 −0.0000 | 1.83 | 8.908 | 13 |
| 26 | O 13 | 0.0150 0.0059 −0.0119 | 4.00 | 20.009 | 14 |
| 27 | O 13 | 0.0157 −0.0054 0.0111 | 4.23 | 21.899 | 13 |
| 28 | O 19 | −0.0010 0.0200 −0.0000 | 1.33 | 6.118 | 13 |
| 29 | O 19 | 0.0150 0.0059 −0.0119 | 5.63 | 26.837 | 14 |
| 30 | O 19 | 0.0157 −0.0054 0.0111 | 1.38 | 6.396 | 14 |
| 31 | O 25 | −0.0010 0.0200 −0.0000 | 4.00 | 20.821 | 14 |
| 32 | O 25 | 0.0150 0.0059 −0.0119 | 1.59 | 8.910 | 13 |
| 33 | O 25 | 0.0157 −0.0054 0.0111 | 4.23 | 21.205 | 13 |
| 34 | Zn 49 | −0.0010 0.0200 −0.0000 | 1.65 | 9.042 | 13 |
| 35 | Zn 49 | 0.0150 0.0059 −0.0119 | 1.73 | 9.802 | 13 |
| 36 | Zn 49 | 0.0157 −0.0054 0.0111 | 1.91 | 9.191 | 13 |
| 37 | As 61 | −0.0010 0.0200 −0.0000 | 8.39 | 42.049 | 14 |
| 38 | As 61 | 0.0150 0.0059 −0.0119 | 9.62 | 47.274 | 13 |
| 39 | As 61 | 0.0157 −0.0054 0.0111 | 9.10 | 44.814 | 14 |
| 40 | Ag 73 | −0.0010 0.0200 −0.0000 | 1.22 | 5.118 | 14 |
| 41 | Ag 73 | 0.0150 0.0059 −0.0119 | 0.54 | 3.499 | 13 |
| 42 | Ag 73 | 0.0157 −0.0054 0.0111 | 0.33 | 2.618 | 13 |

## The run that the report quotes

```
DAV:   7    -0.881502803568E+03   -0.38027E-04   -0.11821E-03 12768   0.491E-01    0.206E-02
DAV:   8    -0.881502861189E+03   -0.57620E-04   -0.71307E-04  9456   0.174E-01    0.152E-02
DAV:   9    -0.881502844219E+03    0.16969E-04   -0.88007E-05 10816   0.129E-01    0.598E-03
DAV:  10    -0.881502813269E+03    0.30950E-04   -0.13582E-05  6992   0.351E-02    0.404E-03
DAV:  11    -0.881502788000E+03    0.25269E-04   -0.23668E-06  5632   0.339E-02    0.180E-03
DAV:  12    -0.881502780040E+03    0.79602E-05   -0.32702E-06  5688   0.160E-02    0.713E-04
DAV:  13    -0.881502779666E+03    0.37384E-06   -0.43931E-06  5960   0.139E-02
   1 F= -.88150278E+03 E0= -.88150278E+03  d E =-.533345E-28
```

```
  FREE ENERGIE OF THE ION-ELECTRON SYSTEM (eV)
  ---------------------------------------------------
  free  energy   TOTEN  =      -881.50277967 eV

  energy  without entropy=     -881.50277967  energy(sigma->0) =     -881.50277967
 POSITION                                       TOTAL-FORCE (eV/Angst)
 -----------------------------------------------------------------------------------
    -10.37575     -9.18502      0.72509        -0.009102     -0.326636     -0.178500
     -4.91720     -9.15935      0.70524         0.001193      0.000967      0.003133
     -8.07723     -6.18182     -5.39791         0.001872      0.000497      0.003353
     -7.89248     -4.06478      0.71431         0.006192      0.008228      0.003994
     -2.43393     -4.03911      0.69446         0.001185      0.000278      0.006087
    -13.35102     -4.09045      0.73416        -0.002260      0.011717      0.006016
     -5.50788     -1.10679     -0.66382        -0.003032      0.000738      0.000649
     -7.80640     -4.10999      5.45918         0.001118      0.001316     -0.002872
    -10.96643     -1.13246     -0.64397        -0.002006      0.019547      0.006007
     -2.53261     -6.20137     -0.67289        -0.000505     -0.003289     -0.010313
    -13.44970     -6.25270     -0.63319        -0.013313     -0.007198     -0.015722
     -7.99115     -6.22703     -0.65304         0.004110     -0.005200     -0.011004
     -9.57924     -5.80125      4.18879         0.006229      0.000623      0.009036
    -12.73926     -2.82371     -1.91436         0.003937      0.006753      0.000630
     -7.28072     -2.79805     -1.93421        -0.000996      0.001393      0.001801
     -6.60396    -10.89582      4.17972         0.001678     -0.001403      0.000122
     -9.76399     -7.91829     -1.92343        -0.000623     -0.013307      0.006736
     -4.30544     -7.89262     -1.94328         0.006328      0.003855     -0.003215
     -4.70556     -2.24791     -3.00394        -0.013744     -0.002198      0.020059
     -7.00408     -5.25111      3.11906        -0.003907     -0.003916      0.003334
    -10.16411     -2.27358     -2.98409        -0.006153     -0.000178      0.005106
     -9.48735    -10.37135      3.12985        -0.007835      0.006318     -0.019330
     -4.02880    -10.34568      3.11000        -0.007256     -0.008261      0.002830
     -7.18883     -7.36815     -2.99315        -0.005388     -0.005141      0.003308
     -4.92403     -3.82020     -0.78826         0.004847     -0.000975      0.000170
     -7.22255     -6.82340      5.33474         0.002140      0.003697      0.001214
    -10.38257     -3.84587     -0.76841        -0.000606      0.017192     -0.005159
     -1.94875     -8.91477     -0.79733        -0.000415      0.011309     -0.006301
    -12.86584     -8.96611     -0.75763         0.013701     -0.006012      0.007147
     -7.40730     -8.94044     -0.77748        -0.003363      0.001190      0.000967
    -10.95960     -6.47161      0.84953         0.121794     -0.287533      0.152210
     -5.50106     -6.44595      0.82968         0.001279     -0.004541     -0.001031
     -8.66108     -3.46841     -5.27347        -0.002387     -0.004034     -0.000688
     -8.47633     -1.35137      0.83875        -0.006458      0.005004     -0.000819
     -3.01779     -1.32571      0.81890        -0.000373     -0.004339      0.001619
    -13.93488     -1.37704      0.85860         0.001774      0.004499      0.000018
     -6.30439     -4.49057     -4.12752        -0.006117     -0.008744      0.000812
     -8.60291     -7.49377      1.99548        -0.053257     -0.082956     -0.003285
     -3.14437     -7.46810      1.97563        -0.001379     -0.000648     -0.002169
    -11.57819     -2.39919      2.00455        -0.000916      0.009184     -0.001002
     -6.11964     -2.37353      1.98470        -0.002160      0.000326     -0.000296
     -9.27967      0.60401     -4.11845        -0.002595     -0.001968      0.000845
    -11.17807     -8.04390      3.06521        -0.030888     -0.066587      0.042402
     -5.71952     -8.01824      3.04536         0.007636      0.003989     -0.006218
     -8.87955     -5.04070     -3.05779         0.005502      0.003199     -0.005898
     -8.69480     -2.92366      3.05442         0.007176      0.009272     -0.003653
    -11.85483      0.05387     -3.04873         0.005649      0.003465     -0.001852
     -6.39628      0.07954     -3.06858         0.005366      0.006959     -0.003730
    -12.89974     -6.03988      1.33320         0.054537     -0.007756     -0.010755
     -7.44120     -6.01422      1.31335        -0.013633      0.003270     -0.005709
     -1.98265     -5.98855      1.29350         0.003885      0.006387     -0.003161
    -10.41647     -0.91964      1.32241         0.011730     -0.047128     -0.004861
     -4.95793     -0.89398      1.30257         0.003409      0.006262     -0.006039
     -8.11796      2.08356     -4.80059         0.000313      0.005581     -0.006758
     -2.98389     -4.25193     -1.27193         0.001694      0.004393      0.004061
    -13.90098     -4.30327     -1.23223        -0.002178     -0.009945      0.007398
     -8.44243     -4.27760     -1.25208        -0.006005     -0.008397      0.008584
     -7.76567    -12.37537      4.86186        -0.001226     -0.009840      0.005175
    -10.92570     -9.39784     -1.24130        -0.015318     -0.009361     -0.038494
     -5.46716     -9.37217     -1.26114        -0.002326     -0.010308      0.005939
    -10.24178     -7.79441      1.68859        -0.031538      0.843173      0.006392
     -4.78420     -7.74877      1.66874        -0.010081     -0.000129      0.001459
     -7.94422     -4.77123     -4.43442        -0.007305     -0.000004      0.001620
     -7.75947     -2.65419      1.67780        -0.008925     -0.015862     -0.000288
     -2.30093     -2.62853      1.65795        -0.007523     -0.000983     -0.005931
    -13.21802     -2.67986      1.69765        -0.008007     -0.015834     -0.003292
     -5.64089     -2.51738     -1.62731         0.014339      0.006620     -0.010570
     -7.93941     -5.52058      4.49569        -0.004399     -0.004036     -0.002611
    -11.09943     -2.54305     -1.60747         0.010679     -0.018540     -0.002505
     -2.66561     -7.61195     -1.63638        -0.003851     -0.005806      0.027026
    -13.58270     -7.66329     -1.59668         0.010608      0.023692      0.004646
     -8.12416     -7.63762     -1.61653         0.011535      0.015139      0.005602
     -3.10774     -0.76264     -1.68915         0.009527     -0.015068     -0.008141
    -14.02483     -0.81397     -1.64945         0.008048     -0.013033     -0.006828
     -8.56629     -0.78830     -1.66930         0.012704     -0.012627     -0.008008
     -7.88953     -8.88608      4.44464         0.015104     -0.007061     -0.002876
    -11.04956     -5.90854     -1.65851         0.009257     -0.013239      0.012892
     -5.59101     -5.88288     -1.67836         0.007366     -0.010061     -0.002665
    -12.77589     -9.52918      1.75042        -0.041025      0.005436      0.010393
     -7.31734     -9.50351      1.73057         0.000272      0.012754      0.006414
     -1.85880     -9.47784      1.71072        -0.010427      0.010984      0.006759
    -10.29262     -4.40894      1.73963        -0.015040     -0.026063     -0.000413
     -4.83407     -4.38327      1.71978        -0.011118      0.010373      0.004687
     -7.99410     -1.40574     -4.38337        -0.008751      0.010562      0.004306
 -----------------------------------------------------------------------------------
    total drift:                                0.000663      0.000131      0.002061
```

## Frequencies at the wave vectors that the supercell holds, in THz

(−0.333, 0.333, 0.000): 1.11 1.58 1.94 2.03 2.33 2.52 2.74 3.09 3.18 3.70 4.01 4.23 4.69 5.25 5.43 5.57 6.03 6.32 6.58 7.17 7.67 7.92 9.07 9.30 9.58 10.10 11.51 11.81 12.18 12.71 12.93 13.43 14.14 14.75 21.65 22.36 23.30 23.58 23.81 24.14 24.77 25.10

(0.000, 0.500, 0.500): 1.39 1.66 1.76 2.26 2.65 2.95 3.12 3.26 3.32 3.76 4.19 4.23 4.64 5.04 5.34 5.62 5.91 6.30 6.49 6.66 7.72 8.35 8.90 9.10 9.62 9.62 11.81 12.07 12.32 12.43 12.77 13.19 14.21 14.85 21.34 22.70 22.83 23.63 23.72 24.30 24.49 25.40

(0.333, 0.167, 0.500): 1.43 1.53 1.91 2.21 2.57 2.70 2.94 3.14 3.33 3.69 3.91 4.14 4.74 4.97 5.38 5.46 6.22 6.25 6.61 6.86 7.59 7.95 8.28 9.23 9.78 10.35 11.20 11.79 12.27 12.56 13.11 13.69 14.12 14.71 21.68 22.42 22.84 23.65 23.88 24.39 24.59 25.32
